# A comparison of methods: LuTa3SeBr22 (part 1 of 2)

The nominal charges in LuTa3SeBr22 are Lu +3, Ta +5, Se +4 and Br -1.

VASP's OUTCAR for polymorph S1, relaxed in r2SCAN+D3(BJ)
  FREE ENERGIE OF THE ION-ELECTRON SYSTEM (eV)
  ---------------------------------------------------
  free  energy   TOTEN  =      -528.90008144 eV
  energy  without entropy=     -528.90008144  energy(sigma->0) =     -528.90008144
 Edisp (eV)   -3.16343
  in kB      -0.79594    -0.72371    -0.30244     0.04768    -0.02477     0.07235
  external pressure =       -0.61 kB  Pullay stress =        0.00 kB
 VOLUME and BASIS-vectors are now :
 -----------------------------------------------------------------------------
  energy-cutoff  :      600.00
  volume of cell :      856.58
      direct lattice vectors                 reciprocal lattice vectors
     6.627833059 -0.004577205  0.001022483     0.150876690  0.002944340  0.027349619
    -0.140992850  7.267155124 -0.004550005     0.000090978  0.137623692  0.026349773
    -3.157675031 -3.403261330 17.785985320    -0.000008650  0.000035038  0.056229211
  length of vectors
     6.627834719  7.268524148 18.381903413     0.153363771  0.140123515  0.056229223

VASP's OUTCAR for polymorph S1, relaxed in r2SCAN+D4
  FREE ENERGIE OF THE ION-ELECTRON SYSTEM (eV)
  ---------------------------------------------------
  free  energy   TOTEN  =      -528.09872393 eV
  energy  without entropy=     -528.09872393  energy(sigma->0) =     -528.09872393
  Edisp (eV):   -2.31961
  in kB      -0.57762    -0.49366    -0.13361     0.04278    -0.05267     0.06541
  external pressure =       -0.40 kB  Pullay stress =        0.00 kB
 VOLUME and BASIS-vectors are now :
 -----------------------------------------------------------------------------
  energy-cutoff  :      600.00
  volume of cell :      870.70
      direct lattice vectors                 reciprocal lattice vectors
     6.665417064 -0.006256268  0.002717814     0.150019841  0.002989057  0.027188836
    -0.143603980  7.311652522 -0.011456846     0.000117666  0.136811598  0.026357151
    -3.170200311 -3.440058437 17.870403645    -0.000022740  0.000087256  0.055971208
  length of vectors
     6.665420554  7.313071582 18.472560691     0.152493016  0.139327408  0.055971280

VASP's OUTCAR for polymorph S1, relaxed in r2SCAN+rVV10
  FREE ENERGIE OF THE ION-ELECTRON SYSTEM (eV)
  ---------------------------------------------------
  free  energy   TOTEN  =      -518.91093787 eV
  energy  without entropy=     -518.91093787  energy(sigma->0) =     -518.91093787
  in kB      -0.66166    -0.70701    -0.43577     0.06699    -0.12537     0.04488
  external pressure =       -0.60 kB  Pullay stress =        0.00 kB
 VOLUME and BASIS-vectors are now :
 -----------------------------------------------------------------------------
  energy-cutoff  :      600.00
  volume of cell :      844.68
      direct lattice vectors                 reciprocal lattice vectors
     6.597613407 -0.002490889  0.000204388     0.151570155  0.002771923  0.027495580
    -0.132627087  7.230259680  0.002203412     0.000051396  0.138300510  0.026420325
    -3.150166148 -3.381356833 17.706265507    -0.000001756 -0.000017242  0.056473578
  length of vectors
     6.597613880  7.231476325 18.299425100     0.154068823  0.140801517  0.056473581

VASP's OUTCAR for polymorph S2, relaxed in r2SCAN+D3(BJ)
  FREE ENERGIE OF THE ION-ELECTRON SYSTEM (eV)
  ---------------------------------------------------
  free  energy   TOTEN  =      -528.89968990 eV
  energy  without entropy=     -528.89968990  energy(sigma->0) =     -528.89968990
 Edisp (eV)   -3.16474
  in kB      -0.80567    -0.92667    -0.47318     0.01117    -0.11245     0.08802
  external pressure =       -0.74 kB  Pullay stress =        0.00 kB
 VOLUME and BASIS-vectors are now :
 -----------------------------------------------------------------------------
  energy-cutoff  :      600.00
  volume of cell :      856.56
      direct lattice vectors                 reciprocal lattice vectors
     6.626037636 -0.000279276 -0.000933591     0.150916471 -0.075721015 -0.000679709
     3.246592444  6.470643306  0.000872683     0.000006503  0.154540887 -0.000076551
     0.094940366  0.009891826 19.977738326     0.000007052 -0.000010289  0.050055688
  length of vectors
     6.626037708  7.239446668 19.977966366     0.168848795  0.154540906  0.050055689

VASP's OUTCAR for polymorph S2, relaxed in r2SCAN+D4
  FREE ENERGIE OF THE ION-ELECTRON SYSTEM (eV)
  ---------------------------------------------------
  free  energy   TOTEN  =      -528.09652066 eV
  energy  without entropy=     -528.09652066  energy(sigma->0) =     -528.09652066
  Edisp (eV):   -2.32091
  in kB      -0.59556    -0.66637    -0.33771     0.00670    -0.11059     0.06491
  external pressure =       -0.53 kB  Pullay stress =        0.00 kB
 VOLUME and BASIS-vectors are now :
 -----------------------------------------------------------------------------
  energy-cutoff  :      600.00
  volume of cell :      870.69
      direct lattice vectors                 reciprocal lattice vectors
     6.663710816 -0.002563202 -0.000746274     0.150037544 -0.075167840 -0.000702637
     3.262823978  6.512714788 -0.000864271     0.000059046  0.153516213 -0.000032720
     0.096059826  0.004238338 20.058719812     0.000005585  0.000003818  0.049853603
  length of vectors
     6.663711351  7.284330784 20.058950270     0.167815263  0.153516228  0.049853603

VASP's OUTCAR for polymorph S2, relaxed in r2SCAN+rVV10
  FREE ENERGIE OF THE ION-ELECTRON SYSTEM (eV)
  ---------------------------------------------------
  free  energy   TOTEN  =      -518.91000592 eV
  energy  without entropy=     -518.91000592  energy(sigma->0) =     -518.91000592
  in kB      -0.57756    -0.76708    -0.43418     0.03529    -0.15852     0.07168
  external pressure =       -0.59 kB  Pullay stress =        0.00 kB
 VOLUME and BASIS-vectors are now :
 -----------------------------------------------------------------------------
  energy-cutoff  :      600.00
  volume of cell :      844.46
      direct lattice vectors                 reciprocal lattice vectors
     6.592801144  0.007924324 -0.001205757     0.151771772 -0.075976961 -0.000791113
     3.222845791  6.437932219  0.003146780    -0.000186805  0.155422870  0.000045421
     0.100918113 -0.005696566 19.907805745     0.000009222 -0.000029169  0.050231498
  length of vectors
     6.592806017  7.199563609 19.908062349     0.169728593  0.155422989  0.050231507

VASP's OUTCAR for polymorph S3, relaxed in r2SCAN+D3(BJ)
  FREE ENERGIE OF THE ION-ELECTRON SYSTEM (eV)
  ---------------------------------------------------
  free  energy   TOTEN  =     -1057.73822123 eV
  energy  without entropy=    -1057.73822123  energy(sigma->0) =    -1057.73822123
 Edisp (eV)   -6.30450
  in kB      -0.81133    -0.58277    -0.36192    -0.04110    -0.07460     0.02659
  external pressure =       -0.59 kB  Pullay stress =        0.00 kB
 VOLUME and BASIS-vectors are now :
 -----------------------------------------------------------------------------
  energy-cutoff  :      600.00
  volume of cell :     1719.34
      direct lattice vectors                 reciprocal lattice vectors
     6.618964495 -0.002970466 -0.000233653     0.151088375  0.014747316  0.020481152
    -1.334280651 13.675466241 -0.004009871     0.000033459  0.073132219  0.018092299
    -2.116540948 -4.698700272 18.996878006     0.000001865  0.000015618  0.052644299
  length of vectors
     6.618965166 13.740403846 19.683467779     0.153181781  0.075336935  0.052644302

VASP's OUTCAR for polymorph S3, relaxed in r2SCAN+D4
  FREE ENERGIE OF THE ION-ELECTRON SYSTEM (eV)
  ---------------------------------------------------
  free  energy   TOTEN  =     -1056.14287424 eV
  energy  without entropy=    -1056.14287424  energy(sigma->0) =    -1056.14287424
  Edisp (eV):   -4.62368
  in kB      -0.59545    -0.37232    -0.20132    -0.03336    -0.09029     0.02212
  external pressure =       -0.39 kB  Pullay stress =        0.00 kB
 VOLUME and BASIS-vectors are now :
 -----------------------------------------------------------------------------
  energy-cutoff  :      600.00
  volume of cell :     1747.64
      direct lattice vectors                 reciprocal lattice vectors
     6.656368533 -0.004252993  0.000425372     0.150240158  0.014702622  0.020386648
    -1.344435870 13.760428548 -0.015996867     0.000045294  0.072697592  0.018073443
    -2.125707734 -4.743841711 19.086687161    -0.000003310  0.000060601  0.052407232
  length of vectors
     6.656369906 13.825959551 19.781918369     0.152328223  0.074910555  0.052407267

VASP's OUTCAR for polymorph S3, relaxed in r2SCAN+rVV10
  FREE ENERGIE OF THE ION-ELECTRON SYSTEM (eV)
  ---------------------------------------------------
  free  energy   TOTEN  =     -1037.75053627 eV
  energy  without entropy=    -1037.75053627  energy(sigma->0) =    -1037.75053627
  in kB      -0.60077    -0.51877    -0.38787     0.02207    -0.12208    -0.01745
  external pressure =       -0.50 kB  Pullay stress =        0.00 kB
 VOLUME and BASIS-vectors are now :
 -----------------------------------------------------------------------------
  energy-cutoff  :      600.00
  volume of cell :     1695.28
      direct lattice vectors                 reciprocal lattice vectors
     6.586555952  0.003742040 -0.003308654     0.151826277  0.014832133  0.020483173
    -1.329372429 13.607726735  0.000100341    -0.000032634  0.073484338  0.018145771
    -2.095451154 -4.671631216 18.914784381     0.000026558  0.000002205  0.052872184
  length of vectors
     6.586557846 13.672507376 19.595512801     0.153918066  0.075691598  0.052872190

VASP's OUTCAR for polymorph S4, relaxed in r2SCAN+D3(BJ)
  FREE ENERGIE OF THE ION-ELECTRON SYSTEM (eV)
  ---------------------------------------------------
  free  energy   TOTEN  =     -1057.67281482 eV
  energy  without entropy=    -1057.67281482  energy(sigma->0) =    -1057.67281482
 Edisp (eV)   -6.27943
  in kB      -0.69011    -0.49722    -0.38260     0.00894    -0.05678     0.01565
  external pressure =       -0.52 kB  Pullay stress =        0.00 kB
 VOLUME and BASIS-vectors are now :
 -----------------------------------------------------------------------------
  energy-cutoff  :      600.00
  volume of cell :     1725.74
      direct lattice vectors                 reciprocal lattice vectors
     6.620690813 -0.001818241 -0.001219500     0.151050975  0.024822127  0.013669150
    -2.401704174 14.616803841 -0.002955460     0.000021293  0.068420655  0.013586818
    -1.031988317 -3.541232094 17.834594471     0.000010332  0.000013036  0.056073987
  length of vectors
     6.620691175 14.812803455 18.212031314     0.153685981  0.069756635  0.056073990

VASP's OUTCAR for polymorph S4, relaxed in r2SCAN+D4
  FREE ENERGIE OF THE ION-ELECTRON SYSTEM (eV)
  ---------------------------------------------------
  free  energy   TOTEN  =     -1056.08616123 eV
  energy  without entropy=    -1056.08616123  energy(sigma->0) =    -1056.08616123
  Edisp (eV):   -4.60531
  in kB      -0.52767    -0.31050    -0.25290     0.01581    -0.11199     0.00867
  external pressure =       -0.36 kB  Pullay stress =        0.00 kB
 VOLUME and BASIS-vectors are now :
 -----------------------------------------------------------------------------
  energy-cutoff  :      600.00
  volume of cell :     1754.39
      direct lattice vectors                 reciprocal lattice vectors
     6.659108949 -0.001796013 -0.001289770     0.150179541  0.024691665  0.013626983
    -2.415568236 14.701292903 -0.016912919     0.000020982  0.068040304  0.013584874
    -1.038164651 -3.578761986 17.925955364     0.000010825  0.000065972  0.055798830
  length of vectors
     6.659109317 14.898431762 18.309156149     0.152804671  0.069383227  0.055798870

VASP's OUTCAR for polymorph S4, relaxed in r2SCAN+rVV10
  FREE ENERGIE OF THE ION-ELECTRON SYSTEM (eV)
  ---------------------------------------------------
  free  energy   TOTEN  =     -1037.67557218 eV
  energy  without entropy=    -1037.67557218  energy(sigma->0) =    -1037.67557218
  in kB      -0.53476    -0.48665    -0.40332     0.02394    -0.07989    -0.02531
  external pressure =       -0.47 kB  Pullay stress =        0.00 kB
 VOLUME and BASIS-vectors are now :
 -----------------------------------------------------------------------------
  energy-cutoff  :      600.00
  volume of cell :     1702.43
      direct lattice vectors                 reciprocal lattice vectors
     6.586675381  0.001154338 -0.004020051     0.151825580  0.024929271  0.013578090
    -2.387924108 14.547422642 -0.008004084    -0.000003762  0.068747552  0.013577384
    -1.012920517 -3.509460059 17.769474221     0.000034346  0.000036606  0.056285473
  length of vectors
     6.586676709 14.742108097 18.141017942     0.154456595  0.070075468  0.056285495

VASP's OUTCAR for polymorph S6, relaxed in r2SCAN+D3(BJ)
  FREE ENERGIE OF THE ION-ELECTRON SYSTEM (eV)
  ---------------------------------------------------
  free  energy   TOTEN  =      -528.83641442 eV
  energy  without entropy=     -528.83641442  energy(sigma->0) =     -528.83641442
 Edisp (eV)   -3.13039
  in kB      -0.94278    -0.97353    -0.44495    -0.05471    -0.08384     0.05887
  external pressure =       -0.79 kB  Pullay stress =        0.00 kB
 VOLUME and BASIS-vectors are now :
 -----------------------------------------------------------------------------
  energy-cutoff  :      600.00
  volume of cell :      865.60
      direct lattice vectors                 reciprocal lattice vectors
     6.612172970  0.003480394  0.001476632     0.151254842 -0.028166216 -0.017030615
     1.219209806  6.543782443  0.005742328    -0.000080544  0.152831433  0.000444068
     2.242167599 -0.056952792 20.007665343    -0.000011140 -0.000041785  0.049981973
  length of vectors
     6.612174051  6.656394985 20.132988642     0.154794718  0.152832100  0.049981992

VASP's OUTCAR for polymorph S6, relaxed in r2SCAN+D4
  FREE ENERGIE OF THE ION-ELECTRON SYSTEM (eV)
  ---------------------------------------------------
  free  energy   TOTEN  =      -528.04294394 eV
  energy  without entropy=     -528.04294394  energy(sigma->0) =     -528.04294394
  Edisp (eV):   -2.29657
  in kB      -0.71701    -0.70599    -0.29858    -0.06448    -0.08935     0.05588
  external pressure =       -0.57 kB  Pullay stress =        0.00 kB
 VOLUME and BASIS-vectors are now :
 -----------------------------------------------------------------------------
  energy-cutoff  :      600.00
  volume of cell :      879.91
      direct lattice vectors                 reciprocal lattice vectors
     6.649748582  0.003273451  0.000914985     0.150397741 -0.027995786 -0.016963814
     1.225914125  6.585326546  0.000785492    -0.000074835  0.151866623  0.000555319
     2.253184556 -0.072372088 20.095714999    -0.000006845 -0.000004661  0.049762603
  length of vectors
     6.649749451  6.698461896 20.221766482     0.153918860  0.151867657  0.049762604

VASP's OUTCAR for polymorph S6, relaxed in r2SCAN+rVV10
  FREE ENERGIE OF THE ION-ELECTRON SYSTEM (eV)
  ---------------------------------------------------
  free  energy   TOTEN  =      -518.83774251 eV
  energy  without entropy=     -518.83774251  energy(sigma->0) =     -518.83774251
  in kB      -0.64927    -0.72485    -0.38338    -0.09391    -0.07936     0.09424
  external pressure =       -0.59 kB  Pullay stress =        0.00 kB
 VOLUME and BASIS-vectors are now :
 -----------------------------------------------------------------------------
  energy-cutoff  :      600.00
  volume of cell :      853.35
      direct lattice vectors                 reciprocal lattice vectors
     6.579120265  0.002517764  0.002582618     0.152013483 -0.028191649 -0.017040766
     1.207199370  6.506349440  0.005038557    -0.000059090  0.153706453  0.000681964
     2.218752680 -0.087605582 19.937488006    -0.000019676 -0.000035193  0.050158805
  length of vectors
     6.579121253  6.617396674 20.060756870     0.155541814  0.153707978  0.050158821

VASP's OUTCAR for polymorph S5, relaxed in r2SCAN+D3(BJ)
  FREE ENERGIE OF THE ION-ELECTRON SYSTEM (eV)
  ---------------------------------------------------
  free  energy   TOTEN  =     -1057.63955775 eV
  energy  without entropy=    -1057.63955775  energy(sigma->0) =    -1057.63955775
 Edisp (eV)   -6.25887
  in kB      -0.35998    -1.04665    -0.29100     0.00000     0.00000    -0.08990
  external pressure =       -0.57 kB  Pullay stress =        0.00 kB
 VOLUME and BASIS-vectors are now :
 -----------------------------------------------------------------------------
  energy-cutoff  :      600.00
  volume of cell :     1730.45
      direct lattice vectors                 reciprocal lattice vectors
     0.000000000  7.639840202  0.000000000     0.000000000  0.130892790  0.000000000
    -0.082650932  0.000000000 12.727406577     0.000013223  0.000000000  0.078570688
    17.796568583  0.000000000 -0.002995111     0.056190669  0.000000000  0.000364898
  length of vectors
     7.639840202 12.727674939 17.796568835     0.130892790  0.078570689  0.056191854

VASP's OUTCAR for polymorph S5, relaxed in r2SCAN+D4
  FREE ENERGIE OF THE ION-ELECTRON SYSTEM (eV)
  ---------------------------------------------------
  free  energy   TOTEN  =     -1056.05723868 eV
  energy  without entropy=    -1056.05723868  energy(sigma->0) =    -1056.05723868
  Edisp (eV):   -4.58904
  in kB      -0.23080    -0.79803    -0.12634     0.00000     0.00000    -0.09625
  external pressure =       -0.39 kB  Pullay stress =        0.00 kB
 VOLUME and BASIS-vectors are now :
 -----------------------------------------------------------------------------
  energy-cutoff  :      600.00
  volume of cell :     1760.15
      direct lattice vectors                 reciprocal lattice vectors
     0.000000000  7.687154377  0.000000000     0.000000000  0.130087149  0.000000000
    -0.087938081  0.000000000 12.806943760     0.000043126  0.000000000  0.078082938
    17.878923256  0.000000000 -0.009874660     0.055931992  0.000000000  0.000384054
  length of vectors
     7.687154377 12.807245667 17.878925982     0.130087149  0.078082950  0.055933311

VASP's OUTCAR for polymorph S5, relaxed in r2SCAN+rVV10
  FREE ENERGIE OF THE ION-ELECTRON SYSTEM (eV)
  ---------------------------------------------------
  free  energy   TOTEN  =     -1037.64234981 eV
  energy  without entropy=    -1037.64234981  energy(sigma->0) =    -1037.64234981
  in kB      -0.39798    -1.11399    -0.33264     0.00000     0.00000    -0.06431
  external pressure =       -0.61 kB  Pullay stress =        0.00 kB
 VOLUME and BASIS-vectors are now :
 -----------------------------------------------------------------------------
  energy-cutoff  :      600.00
  volume of cell :     1707.51
      direct lattice vectors                 reciprocal lattice vectors
    -0.000000000  7.606527418  0.000000000    -0.000000000  0.131466035  0.000000000
    -0.119271666 -0.000000000 12.663114407    -0.000243683 -0.000000000  0.078967220
    17.726487430  0.000000000  0.054701734     0.056411116  0.000000000  0.000531326
  length of vectors
     7.606527418 12.663676094 17.726571832     0.131466035  0.078967596  0.056413618

VASP's OUTCAR for polymorph S7, relaxed in r2SCAN+D3(BJ)
  FREE ENERGIE OF THE ION-ELECTRON SYSTEM (eV)
  ---------------------------------------------------
  free  energy   TOTEN  =     -1057.68599144 eV
  energy  without entropy=    -1057.68599144  energy(sigma->0) =    -1057.68599144
 Edisp (eV)   -6.27661
  in kB      -0.83612    -0.91520    -0.52867    -0.00013    -0.00219    -0.00133
  external pressure =       -0.76 kB  Pullay stress =        0.00 kB
 VOLUME and BASIS-vectors are now :
 -----------------------------------------------------------------------------
  energy-cutoff  :      600.00
  volume of cell :     1726.48
      direct lattice vectors                 reciprocal lattice vectors
     6.250448835 -0.000071601  0.000230277     0.159988511  0.000000517 -0.000007895
    -0.000021375  6.608886060 -0.000218698     0.000001734  0.151311429 -0.000013931
     0.002062419  0.003847909 41.794874446    -0.000000881  0.000000792  0.023926379
  length of vectors
     6.250448840  6.608886064 41.794874674     0.159988511  0.151311430  0.023926379

VASP's OUTCAR for polymorph S7, relaxed in r2SCAN+D4
  FREE ENERGIE OF THE ION-ELECTRON SYSTEM (eV)
  ---------------------------------------------------
  free  energy   TOTEN  =     -1056.09529572 eV
  energy  without entropy=    -1056.09529572  energy(sigma->0) =    -1056.09529572
  Edisp (eV):   -4.60295
  in kB      -0.57572    -0.72451    -0.43980     0.00229    -0.00231     0.00047
  external pressure =       -0.58 kB  Pullay stress =        0.00 kB
 VOLUME and BASIS-vectors are now :
 -----------------------------------------------------------------------------
  energy-cutoff  :      600.00
  volume of cell :     1756.02
      direct lattice vectors                 reciprocal lattice vectors
     6.295686886 -0.000204785  0.000204189     0.158838904  0.000003873 -0.000007159
    -0.000162120  6.647953411 -0.000373818     0.000004893  0.150422233 -0.000010385
     0.001890958  0.002896432 41.956411818    -0.000000773  0.000001340  0.023834259
  length of vectors
     6.295686893  6.647953424 41.956411961     0.158838904  0.150422233  0.023834259

VASP's OUTCAR for polymorph S7, relaxed in r2SCAN+rVV10
  FREE ENERGIE OF THE ION-ELECTRON SYSTEM (eV)
  ---------------------------------------------------
  free  energy   TOTEN  =     -1037.70402279 eV
  energy  without entropy=    -1037.70402279  energy(sigma->0) =    -1037.70402279
  in kB      -0.71223    -0.81435    -0.66124    -0.00129     0.00645    -0.00559
  external pressure =       -0.73 kB  Pullay stress =        0.00 kB
 VOLUME and BASIS-vectors are now :
 -----------------------------------------------------------------------------
  energy-cutoff  :      600.00
  volume of cell :     1700.10
      direct lattice vectors                 reciprocal lattice vectors
     6.206160973 -0.000268994 -0.001284893     0.161130200 -0.000005656 -0.000031376
     0.000230899  6.576801227  0.000241053     0.000006588  0.152049601 -0.000013439
     0.008110874  0.003681217 41.652132962     0.000004971 -0.000000880  0.024008373
  length of vectors
     6.206161112  6.576801236 41.652133914     0.161130203  0.152049602  0.024008374

VASP's OUTCAR for polymorph S8, relaxed in r2SCAN+D3(BJ)
  FREE ENERGIE OF THE ION-ELECTRON SYSTEM (eV)
  ---------------------------------------------------
  free  energy   TOTEN  =     -1057.67152568 eV
  energy  without entropy=    -1057.67152568  energy(sigma->0) =    -1057.67152568
 Edisp (eV)   -6.28004
  in kB      -0.82771    -0.90773    -0.54547     0.08653    -0.00007     0.00352
  external pressure =       -0.76 kB  Pullay stress =        0.00 kB
 VOLUME and BASIS-vectors are now :
 -----------------------------------------------------------------------------
  energy-cutoff  :      600.00
  volume of cell :     1725.71
      direct lattice vectors                 reciprocal lattice vectors
     6.251468130 -0.010313124 -0.000775943     0.159967090  0.002825085  0.000035319
    -0.116655505  6.605471696  0.000636896     0.000249759  0.151394052  0.000021301
    -0.009123587 -0.005865140 41.792131347     0.000002966 -0.000002255  0.023927950
  length of vectors
     6.251476685  6.606501740 41.792132755     0.159992038  0.151394259  0.023927950

VASP's OUTCAR for polymorph S8, relaxed in r2SCAN+D4
  FREE ENERGIE OF THE ION-ELECTRON SYSTEM (eV)
  ---------------------------------------------------
  free  energy   TOTEN  =     -1056.08027922 eV
  energy  without entropy=    -1056.08027922  energy(sigma->0) =    -1056.08027922
  Edisp (eV):   -4.60526
  in kB      -0.53661    -0.65445    -0.41300     0.05421     0.00253     0.00260
  external pressure =       -0.53 kB  Pullay stress =        0.00 kB
 VOLUME and BASIS-vectors are now :
 -----------------------------------------------------------------------------
  energy-cutoff  :      600.00
  volume of cell :     1755.03
      direct lattice vectors                 reciprocal lattice vectors
     6.296428615 -0.010650559 -0.000759078     0.158824958  0.002815262  0.000034584
    -0.117773330  6.644254319  0.000707251     0.000254594  0.150510490  0.000019697
    -0.009038156 -0.005475020 41.952504525     0.000002869 -0.000002486  0.023836479
  length of vectors
     6.296437669  6.645298075 41.952505856     0.158849911  0.150510706  0.023836480

VASP's OUTCAR for polymorph S8, relaxed in r2SCAN+rVV10
  FREE ENERGIE OF THE ION-ELECTRON SYSTEM (eV)
  ---------------------------------------------------
  free  energy   TOTEN  =     -1037.68924796 eV
  energy  without entropy=    -1037.68924796  energy(sigma->0) =    -1037.68924796
  in kB      -0.67783    -0.77209    -0.64948    -0.02525     0.00596    -0.01170
  external pressure =       -0.70 kB  Pullay stress =        0.00 kB
 VOLUME and BASIS-vectors are now :
 -----------------------------------------------------------------------------
  energy-cutoff  :      600.00
  volume of cell :     1699.65
      direct lattice vectors                 reciprocal lattice vectors
     6.206836800 -0.009115291 -0.000279313     0.161116093  0.002336087  0.000008234
    -0.095322608  6.574247314 -0.000584778     0.000223391  0.152111909  0.000022059
    -0.002041102 -0.006037619 41.653584164     0.000001084  0.000002151  0.024007538
  length of vectors
     6.206843499  6.574938364 41.653584652     0.161133028  0.152112074  0.024007538

VASP's OUTCAR for polymorph F1, relaxed in r2SCAN+D3(BJ)
  FREE ENERGIE OF THE ION-ELECTRON SYSTEM (eV)
  ---------------------------------------------------
  free  energy   TOTEN  =      -528.60856387 eV
  energy  without entropy=     -528.60856387  energy(sigma->0) =     -528.60856387
 Edisp (eV)   -3.13751
  in kB      -0.81242    -0.51465    -0.51602     0.06516    -0.05699     0.07866
  external pressure =       -0.61 kB  Pullay stress =        0.00 kB
 VOLUME and BASIS-vectors are now :
 -----------------------------------------------------------------------------
  energy-cutoff  :      600.00
  volume of cell :      865.01
      direct lattice vectors                 reciprocal lattice vectors
     6.690528239  0.001100362 -0.000262925     0.149463803  0.012385288  0.020613385
    -0.943950172 11.382967767  0.005095846    -0.000012906  0.087831946  0.039169599
    -1.146479209 -5.064404631 11.355789393     0.000003466 -0.000039127  0.088043709
  length of vectors
     6.690528335 11.422041108 12.486655340     0.151386047  0.096170206  0.088043718

VASP's OUTCAR for polymorph F1, relaxed in r2SCAN+D4
  FREE ENERGIE OF THE ION-ELECTRON SYSTEM (eV)
  ---------------------------------------------------
  free  energy   TOTEN  =      -527.81295025 eV
  energy  without entropy=     -527.81295025  energy(sigma->0) =     -527.81295025
  Edisp (eV):   -2.29968
  in kB      -0.76684    -0.54960    -0.55936     0.05498    -0.03434     0.06688
  external pressure =       -0.63 kB  Pullay stress =        0.00 kB
 VOLUME and BASIS-vectors are now :
 -----------------------------------------------------------------------------
  energy-cutoff  :      600.00
  volume of cell :      879.41
      direct lattice vectors                 reciprocal lattice vectors
     6.739289909 -0.000344047  0.000287839     0.148383340  0.012355049  0.020509581
    -0.953306735 11.438616103  0.006346860     0.000002797  0.087401763  0.038988328
    -1.152791605 -5.087522676 11.404994730    -0.000003746 -0.000048951  0.087658668
  length of vectors
     6.739289924 11.478273928 12.541360383     0.150302714  0.095703489  0.087658681

VASP's OUTCAR for polymorph F1, relaxed in r2SCAN+rVV10
  FREE ENERGIE OF THE ION-ELECTRON SYSTEM (eV)
  ---------------------------------------------------
  free  energy   TOTEN  =      -518.60257042 eV
  energy  without entropy=     -518.60257042  energy(sigma->0) =     -518.60257042
  in kB      -1.13182    -0.84724    -0.77903     0.08871    -0.04802     0.11628
  external pressure =       -0.92 kB  Pullay stress =        0.00 kB
 VOLUME and BASIS-vectors are now :
 -----------------------------------------------------------------------------
  energy-cutoff  :      600.00
  volume of cell :      855.05
      direct lattice vectors                 reciprocal lattice vectors
     6.654717204  0.001982644 -0.002342504     0.150272870  0.012523253  0.020612818
    -0.944149613 11.348335797 -0.011546609    -0.000012452  0.088157538  0.039241482
    -1.133576326 -5.042383879 11.327554664     0.000031063  0.000092452  0.088324570
  length of vectors
     6.654717911 11.387549217 12.450868449     0.152196109  0.096496869  0.088324624
